# Phonons of S52 in DFT: Sn5PbCO4

Calculated with VASP (r²SCAN+rVV10) and phonopy.

## The displacements

| Run | Atom | Displacement (Å) | Energy above the undisplaced cell (meV) | Restoring force over displacement (eV/Å²) | Electronic steps |
| --- | --- | --- | --- | --- | --- |
| 1 | C 1 | 0.0200 0.0000 −0.0000 | 5.55 | 27.589 | 14 |
| 2 | C 1 | 0.0003 0.0200 0.0000 | 12.41 | 62.105 | 18 |
| 3 | C 1 | 0.0010 0.0045 0.0195 | 14.14 | 72.374 | 17 |
| 4 | C 2 | 0.0200 0.0000 −0.0000 | 6.78 | 32.953 | 16 |
| 5 | C 2 | 0.0003 0.0200 0.0000 | 12.15 | 59.869 | 18 |
| 6 | C 2 | 0.0010 0.0045 0.0195 | 10.60 | 53.939 | 16 |
| 7 | C 3 | 0.0200 0.0000 −0.0000 | 10.56 | 52.393 | 18 |
| 8 | C 3 | 0.0003 0.0200 0.0000 | 13.16 | 65.105 | 16 |
| 9 | C 3 | 0.0010 0.0045 0.0195 | 8.44 | 42.476 | 18 |
| 10 | C 4 | 0.0200 0.0000 −0.0000 | 5.14 | 25.503 | 14 |
| 11 | C 4 | 0.0003 0.0200 0.0000 | 12.03 | 60.009 | 20 |
| 12 | C 4 | 0.0010 0.0045 0.0195 | 14.03 | 71.314 | 18 |
| 13 | O 5 | 0.0200 0.0000 −0.0000 | 1.54 | 7.791 | 18 |
| 14 | O 5 | 0.0003 0.0200 0.0000 | 9.39 | 47.726 | 15 |
| 15 | O 5 | 0.0010 0.0045 0.0195 | 2.96 | 14.453 | 20 |
| 16 | O 6 | 0.0200 0.0000 −0.0000 | 1.32 | 6.005 | 20 |
| 17 | O 6 | 0.0003 0.0200 0.0000 | 9.12 | 46.247 | 18 |
| 18 | O 6 | 0.0010 0.0045 0.0195 | 5.57 | 27.865 | 16 |
| 19 | O 7 | 0.0200 0.0000 −0.0000 | 3.35 | 17.001 | 15 |
| 20 | O 7 | 0.0003 0.0200 0.0000 | 3.56 | 17.387 | 18 |
| 21 | O 7 | 0.0010 0.0045 0.0195 | 6.77 | 32.678 | 15 |
| 22 | O 8 | 0.0200 0.0000 −0.0000 | 6.04 | 30.780 | 18 |
| 23 | O 8 | 0.0003 0.0200 0.0000 | 3.69 | 19.346 | 14 |
| 24 | O 8 | 0.0010 0.0045 0.0195 | 4.45 | 22.539 | 18 |
| 25 | O 9 | 0.0200 0.0000 −0.0000 | 2.36 | 12.521 | 21 |
| 26 | O 9 | 0.0003 0.0200 0.0000 | 4.13 | 21.588 | 17 |
| 27 | O 9 | 0.0010 0.0045 0.0195 | 4.93 | 24.293 | 20 |
| 28 | O 10 | 0.0200 0.0000 −0.0000 | 2.19 | 10.810 | 20 |
| 29 | O 10 | 0.0003 0.0200 0.0000 | 5.39 | 26.963 | 16 |
| 30 | O 10 | 0.0010 0.0045 0.0195 | 4.66 | 22.571 | 20 |
| 31 | O 11 | 0.0200 0.0000 −0.0000 | 4.33 | 20.347 | 14 |
| 32 | O 11 | 0.0003 0.0200 0.0000 | 1.27 | 4.692 | 18 |
| 33 | O 11 | 0.0010 0.0045 0.0195 | 0.90 | 3.917 | 20 |
| 34 | O 12 | 0.0200 0.0000 −0.0000 | 3.08 | 14.991 | 18 |
| 35 | O 12 | 0.0003 0.0200 0.0000 | 2.54 | 11.988 | 20 |
| 36 | O 12 | 0.0010 0.0045 0.0195 | 1.14 | 4.576 | 15 |
| 37 | O 13 | 0.0200 0.0000 −0.0000 | 1.01 | 5.645 | 18 |
| 38 | O 13 | 0.0003 0.0200 0.0000 | 9.40 | 47.171 | 14 |
| 39 | O 13 | 0.0010 0.0045 0.0195 | 4.06 | 20.080 | 18 |
| 40 | O 14 | 0.0200 0.0000 −0.0000 | 2.27 | 12.048 | 17 |
| 41 | O 14 | 0.0003 0.0200 0.0000 | 9.76 | 49.127 | 16 |
| 42 | O 14 | 0.0010 0.0045 0.0195 | 2.87 | 13.566 | 18 |
| 43 | O 15 | 0.0200 0.0000 −0.0000 | 1.21 | 5.206 | 14 |
| 44 | O 15 | 0.0003 0.0200 0.0000 | 4.40 | 22.296 | 20 |
| 45 | O 15 | 0.0010 0.0045 0.0195 | 9.18 | 45.336 | 18 |
| 46 | O 16 | 0.0200 0.0000 −0.0000 | 1.15 | 6.785 | 17 |
| 47 | O 16 | 0.0003 0.0200 0.0000 | 2.56 | 12.576 | 16 |
| 48 | O 16 | 0.0010 0.0045 0.0195 | 10.60 | 50.304 | 14 |
| 49 | O 17 | 0.0200 0.0000 −0.0000 | 1.40 | 7.048 | 16 |
| 50 | O 17 | 0.0003 0.0200 0.0000 | 4.79 | 23.882 | 18 |
| 51 | O 17 | 0.0010 0.0045 0.0195 | 6.11 | 30.968 | 16 |
| 52 | O 18 | 0.0200 0.0000 −0.0000 | 5.93 | 28.786 | 18 |
| 53 | O 18 | 0.0003 0.0200 0.0000 | 5.15 | 26.250 | 18 |
| 54 | O 18 | 0.0010 0.0045 0.0195 | 2.31 | 11.340 | 14 |
| 55 | O 19 | 0.0200 0.0000 −0.0000 | 3.14 | 15.547 | 16 |
| 56 | O 19 | 0.0003 0.0200 0.0000 | 0.86 | 4.054 | 18 |
| 57 | O 19 | 0.0010 0.0045 0.0195 | 2.80 | 13.371 | 18 |
| 58 | O 20 | 0.0200 0.0000 −0.0000 | 2.50 | 11.577 | 14 |
| 59 | O 20 | 0.0003 0.0200 0.0000 | 3.45 | 16.315 | 17 |
| 60 | O 20 | 0.0010 0.0045 0.0195 | 0.87 | 3.867 | 18 |
| 61 | Sn 21 | 0.0200 0.0000 −0.0000 | 2.09 | 10.874 | 18 |
| 62 | Sn 21 | 0.0003 0.0200 0.0000 | 2.02 | 11.201 | 18 |
| 63 | Sn 21 | 0.0010 0.0045 0.0195 | 0.74 | 5.405 | 16 |
| 64 | Sn 22 | 0.0200 0.0000 −0.0000 | 1.87 | 9.305 | 20 |
| 65 | Sn 22 | 0.0003 0.0200 0.0000 | 2.27 | 10.546 | 17 |
| 66 | Sn 22 | 0.0010 0.0045 0.0195 | 2.26 | 11.748 | 14 |
| 67 | Sn 23 | 0.0200 0.0000 −0.0000 | 3.19 | 16.332 | 20 |
| 68 | Sn 23 | 0.0003 0.0200 0.0000 | 1.46 | 7.456 | 17 |
| 69 | Sn 23 | 0.0010 0.0045 0.0195 | 1.76 | 7.912 | 20 |
| 70 | Sn 24 | 0.0200 0.0000 −0.0000 | 2.37 | 12.060 | 20 |
| 71 | Sn 24 | 0.0003 0.0200 0.0000 | 1.74 | 8.321 | 15 |
| 72 | Sn 24 | 0.0010 0.0045 0.0195 | 1.55 | 8.087 | 14 |
| 73 | Sn 25 | 0.0200 0.0000 −0.0000 | −0.63 | 3.202 | 20 |
| 74 | Sn 25 | 0.0003 0.0200 0.0000 | 1.20 | 3.436 | 20 |
| 75 | Sn 25 | 0.0010 0.0045 0.0195 | 2.49 | 6.259 | 17 |
| 76 | Sn 26 | 0.0200 0.0000 −0.0000 | −0.27 | 2.391 | 19 |
| 77 | Sn 26 | 0.0003 0.0200 0.0000 | 1.62 | 2.841 | 17 |
| 78 | Sn 26 | 0.0010 0.0045 0.0195 | 0.17 | 4.055 | 17 |
| 79 | Sn 27 | 0.0200 0.0000 −0.0000 | 0.61 | 2.463 | 16 |
| 80 | Sn 27 | 0.0003 0.0200 0.0000 | −0.44 | 2.472 | 20 |
| 81 | Sn 27 | 0.0010 0.0045 0.0195 | 1.09 | 4.156 | 20 |
| 82 | Sn 28 | 0.0200 0.0000 −0.0000 | 1.53 | 3.138 | 18 |
| 83 | Sn 28 | 0.0003 0.0200 0.0000 | 2.15 | 3.833 | 17 |
| 84 | Sn 28 | 0.0010 0.0045 0.0195 | 1.04 | 4.402 | 17 |
| 85 | Sn 29 | 0.0200 0.0000 −0.0000 | −0.25 | 2.208 | 17 |
| 86 | Sn 29 | 0.0003 0.0200 0.0000 | 0.00 | 2.774 | 18 |
| 87 | Sn 29 | 0.0010 0.0045 0.0195 | 0.32 | 4.090 | 18 |
| 88 | Sn 30 | 0.0200 0.0000 −0.0000 | 1.74 | 2.449 | 18 |
| 89 | Sn 30 | 0.0003 0.0200 0.0000 | 1.13 | 2.795 | 20 |
| 90 | Sn 30 | 0.0010 0.0045 0.0195 | 2.12 | 4.356 | 18 |
| 91 | Sn 31 | 0.0200 0.0000 −0.0000 | 1.11 | 2.217 | 18 |
| 92 | Sn 31 | 0.0003 0.0200 0.0000 | 0.29 | 3.634 | 16 |
| 93 | Sn 31 | 0.0010 0.0045 0.0195 | 0.10 | 4.256 | 20 |
| 94 | Sn 32 | 0.0200 0.0000 −0.0000 | 1.58 | 8.032 | 15 |
| 95 | Sn 32 | 0.0003 0.0200 0.0000 | 1.87 | 8.941 | 18 |
| 96 | Sn 32 | 0.0010 0.0045 0.0195 | 0.91 | 5.354 | 18 |
| 97 | Sn 33 | 0.0200 0.0000 −0.0000 | 2.04 | 10.929 | 18 |
| 98 | Sn 33 | 0.0003 0.0200 0.0000 | 1.93 | 9.535 | 15 |
| 99 | Sn 33 | 0.0010 0.0045 0.0195 | 0.36 | 3.355 | 18 |
| 100 | Sn 34 | 0.0200 0.0000 −0.0000 | 1.76 | 8.708 | 18 |
| 101 | Sn 34 | 0.0003 0.0200 0.0000 | 1.94 | 9.619 | 17 |
| 102 | Sn 34 | 0.0010 0.0045 0.0195 | 2.17 | 11.194 | 16 |
| 103 | Sn 35 | 0.0200 0.0000 −0.0000 | 1.72 | 9.927 | 18 |
| 104 | Sn 35 | 0.0003 0.0200 0.0000 | 1.37 | 6.949 | 20 |
| 105 | Sn 35 | 0.0010 0.0045 0.0195 | 2.88 | 13.162 | 18 |
| 106 | Sn 36 | 0.0200 0.0000 −0.0000 | −1.04 | 2.516 | 15 |
| 107 | Sn 36 | 0.0003 0.0200 0.0000 | −0.72 | 3.196 | 16 |
| 108 | Sn 36 | 0.0010 0.0045 0.0195 | 1.26 | 4.118 | 18 |
| 109 | Sn 37 | 0.0200 0.0000 −0.0000 | 2.70 | 3.071 | 18 |
| 110 | Sn 37 | 0.0003 0.0200 0.0000 | 1.17 | 3.791 | 18 |
| 111 | Sn 37 | 0.0010 0.0045 0.0195 | −0.59 | 3.860 | 18 |
| 112 | Sn 38 | 0.0200 0.0000 −0.0000 | 1.49 | 3.866 | 14 |
| 113 | Sn 38 | 0.0003 0.0200 0.0000 | 0.71 | 4.181 | 14 |
| 114 | Sn 38 | 0.0010 0.0045 0.0195 | 1.74 | 3.770 | 17 |
| 115 | Sn 39 | 0.0200 0.0000 −0.0000 | 0.65 | 3.255 | 18 |
| 116 | Sn 39 | 0.0003 0.0200 0.0000 | −1.30 | 3.466 | 20 |
| 117 | Sn 39 | 0.0010 0.0045 0.0195 | 0.58 | 3.536 | 18 |
| 118 | Sn 40 | 0.0200 0.0000 −0.0000 | −0.68 | 3.383 | 17 |
| 119 | Sn 40 | 0.0003 0.0200 0.0000 | 0.82 | 3.106 | 20 |
| 120 | Sn 40 | 0.0010 0.0045 0.0195 | −0.10 | 4.763 | 15 |
| 121 | Pb 41 | 0.0200 0.0000 −0.0000 | 0.34 | 1.867 | 16 |
| 122 | Pb 41 | 0.0003 0.0200 0.0000 | 0.89 | 2.190 | 17 |
| 123 | Pb 41 | 0.0010 0.0045 0.0195 | 0.97 | 3.569 | 16 |
| 124 | Pb 42 | 0.0200 0.0000 −0.0000 | −0.44 | 2.402 | 20 |
| 125 | Pb 42 | 0.0003 0.0200 0.0000 | 0.38 | 2.472 | 18 |
| 126 | Pb 42 | 0.0010 0.0045 0.0195 | 0.79 | 3.339 | 14 |
| 127 | Pb 43 | 0.0200 0.0000 −0.0000 | 1.55 | 1.929 | 14 |
| 128 | Pb 43 | 0.0003 0.0200 0.0000 | 1.36 | 2.470 | 17 |
| 129 | Pb 43 | 0.0010 0.0045 0.0195 | 1.26 | 3.349 | 15 |
| 130 | Pb 44 | 0.0200 0.0000 −0.0000 | 0.39 | 2.305 | 16 |
| 131 | Pb 44 | 0.0003 0.0200 0.0000 | 0.32 | 2.771 | 20 |
| 132 | Pb 44 | 0.0010 0.0045 0.0195 | −0.70 | 3.154 | 17 |
| 133 | C 1 | −0.0200 −0.0000 0.0000 | 5.40 | 27.188 | 20 |
| 134 | C 1 | −0.0003 −0.0200 −0.0000 | 13.05 | 65.262 | 18 |
| 135 | C 1 | −0.0010 −0.0045 −0.0195 | 13.72 | 67.039 | 17 |
| 136 | C 2 | −0.0200 −0.0000 0.0000 | 6.57 | 33.732 | 17 |
| 137 | C 2 | −0.0003 −0.0200 −0.0000 | 12.67 | 64.407 | 14 |
| 138 | C 2 | −0.0010 −0.0045 −0.0195 | 10.61 | 52.122 | 16 |
| 139 | C 3 | −0.0200 −0.0000 0.0000 | 10.19 | 51.357 | 16 |
| 140 | C 3 | −0.0003 −0.0200 −0.0000 | 13.69 | 69.204 | 18 |
| 141 | C 3 | −0.0010 −0.0045 −0.0195 | 8.25 | 40.938 | 18 |
| 142 | C 4 | −0.0200 −0.0000 0.0000 | 5.06 | 25.508 | 17 |
| 143 | C 4 | −0.0003 −0.0200 −0.0000 | 12.91 | 64.643 | 18 |
| 144 | C 4 | −0.0010 −0.0045 −0.0195 | 13.72 | 67.390 | 14 |
| 145 | O 5 | −0.0200 −0.0000 0.0000 | 1.54 | 7.554 | 18 |
| 146 | O 5 | −0.0003 −0.0200 −0.0000 | 8.51 | 41.940 | 20 |
| 147 | O 5 | −0.0010 −0.0045 −0.0195 | 2.76 | 14.176 | 15 |
| 148 | O 6 | −0.0200 −0.0000 0.0000 | 1.12 | 6.132 | 16 |
| 149 | O 6 | −0.0003 −0.0200 −0.0000 | 8.46 | 41.697 | 14 |
| 150 | O 6 | −0.0010 −0.0045 −0.0195 | 5.39 | 26.884 | 16 |
| 151 | O 7 | −0.0200 −0.0000 0.0000 | 3.42 | 16.830 | 14 |
| 152 | O 7 | −0.0003 −0.0200 −0.0000 | 3.47 | 17.732 | 17 |
| 153 | O 7 | −0.0010 −0.0045 −0.0195 | 6.76 | 34.946 | 15 |
| 154 | O 8 | −0.0200 −0.0000 0.0000 | 6.76 | 33.190 | 16 |
| 155 | O 8 | −0.0003 −0.0200 −0.0000 | 4.04 | 19.280 | 18 |
| 156 | O 8 | −0.0010 −0.0045 −0.0195 | 4.78 | 23.576 | 18 |
| 157 | O 9 | −0.0200 −0.0000 0.0000 | 2.55 | 12.089 | 15 |
| 158 | O 9 | −0.0003 −0.0200 −0.0000 | 4.65 | 22.356 | 18 |
| 159 | O 9 | −0.0010 −0.0045 −0.0195 | 4.58 | 23.183 | 16 |
| 160 | O 10 | −0.0200 −0.0000 0.0000 | 2.12 | 10.699 | 18 |
| 161 | O 10 | −0.0003 −0.0200 −0.0000 | 5.67 | 28.289 | 18 |
| 162 | O 10 | −0.0010 −0.0045 −0.0195 | 4.34 | 22.411 | 15 |
| 163 | O 11 | −0.0200 −0.0000 0.0000 | 3.88 | 20.827 | 18 |
| 164 | O 11 | −0.0003 −0.0200 −0.0000 | 0.59 | 4.627 | 18 |
| 165 | O 11 | −0.0010 −0.0045 −0.0195 | 0.63 | 3.693 | 17 |
| 166 | O 12 | −0.0200 −0.0000 0.0000 | 2.75 | 14.185 | 20 |
| 167 | O 12 | −0.0003 −0.0200 −0.0000 | 2.36 | 12.470 | 18 |
| 168 | O 12 | −0.0010 −0.0045 −0.0195 | 0.68 | 4.510 | 18 |
| 169 | O 13 | −0.0200 −0.0000 0.0000 | 1.32 | 5.951 | 18 |
| 170 | O 13 | −0.0003 −0.0200 −0.0000 | 8.34 | 41.674 | 17 |
| 171 | O 13 | −0.0010 −0.0045 −0.0195 | 3.91 | 19.748 | 17 |
| 172 | O 14 | −0.0200 −0.0000 0.0000 | 2.55 | 12.060 | 15 |
| 173 | O 14 | −0.0003 −0.0200 −0.0000 | 8.70 | 43.225 | 16 |
| 174 | O 14 | −0.0010 −0.0045 −0.0195 | 2.58 | 13.626 | 17 |
| 175 | O 15 | −0.0200 −0.0000 0.0000 | 0.88 | 5.227 | 14 |
| 176 | O 15 | −0.0003 −0.0200 −0.0000 | 4.53 | 22.265 | 20 |
| 177 | O 15 | −0.0010 −0.0045 −0.0195 | 10.19 | 51.635 | 14 |
| 178 | O 16 | −0.0200 −0.0000 0.0000 | 1.66 | 7.193 | 17 |
| 179 | O 16 | −0.0003 −0.0200 −0.0000 | 2.45 | 12.426 | 18 |
| 180 | O 16 | −0.0010 −0.0045 −0.0195 | 10.92 | 57.434 | 18 |
| 181 | O 17 | −0.0200 −0.0000 0.0000 | 1.39 | 6.808 | 20 |
| 182 | O 17 | −0.0003 −0.0200 −0.0000 | 4.91 | 24.575 | 17 |
| 183 | O 17 | −0.0010 −0.0045 −0.0195 | 5.89 | 29.033 | 20 |
| 184 | O 18 | −0.0200 −0.0000 0.0000 | 5.32 | 27.399 | 20 |
| 185 | O 18 | −0.0003 −0.0200 −0.0000 | 5.64 | 27.718 | 17 |
| 186 | O 18 | −0.0010 −0.0045 −0.0195 | 2.27 | 11.563 | 20 |
| 187 | O 19 | −0.0200 −0.0000 0.0000 | 3.02 | 15.217 | 20 |
| 188 | O 19 | −0.0003 −0.0200 −0.0000 | 0.79 | 4.127 | 14 |
| 189 | O 19 | −0.0010 −0.0045 −0.0195 | 2.64 | 13.862 | 14 |
| 190 | O 20 | −0.0200 −0.0000 0.0000 | 2.24 | 12.105 | 16 |
| 191 | O 20 | −0.0003 −0.0200 −0.0000 | 2.99 | 15.868 | 17 |
| 192 | O 20 | −0.0010 −0.0045 −0.0195 | 0.66 | 3.808 | 18 |
| 193 | Sn 21 | −0.0200 −0.0000 0.0000 | 2.46 | 11.870 | 20 |
| 194 | Sn 21 | −0.0003 −0.0200 −0.0000 | 2.67 | 12.208 | 20 |
| 195 | Sn 21 | −0.0010 −0.0045 −0.0195 | 1.35 | 5.009 | 20 |
| 196 | Sn 22 | −0.0200 −0.0000 0.0000 | 1.80 | 8.938 | 17 |
| 197 | Sn 22 | −0.0003 −0.0200 −0.0000 | 2.09 | 11.044 | 17 |
| 198 | Sn 22 | −0.0010 −0.0045 −0.0195 | 2.25 | 10.775 | 16 |
| 199 | Sn 23 | −0.0200 −0.0000 0.0000 | 3.02 | 14.723 | 14 |
| 200 | Sn 23 | −0.0003 −0.0200 −0.0000 | 1.67 | 8.127 | 16 |
| 201 | Sn 23 | −0.0010 −0.0045 −0.0195 | 1.53 | 8.425 | 18 |
| 202 | Sn 24 | −0.0200 −0.0000 0.0000 | 2.65 | 12.969 | 15 |
| 203 | Sn 24 | −0.0003 −0.0200 −0.0000 | 1.51 | 7.974 | 16 |
| 204 | Sn 24 | −0.0010 −0.0045 −0.0195 | 1.77 | 8.627 | 18 |
| 205 | Sn 25 | −0.0200 −0.0000 0.0000 | 1.90 | 3.096 | 15 |
| 206 | Sn 25 | −0.0003 −0.0200 −0.0000 | 0.17 | 3.413 | 16 |
| 207 | Sn 25 | −0.0010 −0.0045 −0.0195 | 0.03 | 6.344 | 18 |
| 208 | Sn 26 | −0.0200 −0.0000 0.0000 | 1.26 | 2.510 | 20 |
| 209 | Sn 26 | −0.0003 −0.0200 −0.0000 | −0.45 | 3.008 | 20 |
| 210 | Sn 26 | −0.0010 −0.0045 −0.0195 | 1.41 | 3.834 | 18 |
| 211 | Sn 27 | −0.0200 −0.0000 0.0000 | 0.42 | 2.673 | 17 |
| 212 | Sn 27 | −0.0003 −0.0200 −0.0000 | 1.47 | 2.613 | 19 |
| 213 | Sn 27 | −0.0010 −0.0045 −0.0195 | 0.65 | 4.443 | 17 |
| 214 | Sn 28 | −0.0200 −0.0000 0.0000 | −0.26 | 3.243 | 18 |
| 215 | Sn 28 | −0.0003 −0.0200 −0.0000 | −0.59 | 3.889 | 16 |
| 216 | Sn 28 | −0.0010 −0.0045 −0.0195 | 0.68 | 4.241 | 15 |
| 217 | Sn 29 | −0.0200 −0.0000 0.0000 | 1.13 | 2.301 | 15 |
| 218 | Sn 29 | −0.0003 −0.0200 −0.0000 | 1.09 | 2.692 | 17 |
| 219 | Sn 29 | −0.0010 −0.0045 −0.0195 | 1.26 | 3.826 | 14 |
| 220 | Sn 30 | −0.0200 −0.0000 0.0000 | −0.68 | 2.698 | 17 |
| 221 | Sn 30 | −0.0003 −0.0200 −0.0000 | −0.06 | 2.617 | 14 |
| 222 | Sn 30 | −0.0010 −0.0045 −0.0195 | −0.32 | 4.546 | 20 |
| 223 | Sn 31 | −0.0200 −0.0000 0.0000 | −0.19 | 2.398 | 20 |
| 224 | Sn 31 | −0.0003 −0.0200 −0.0000 | 1.15 | 3.547 | 18 |
| 225 | Sn 31 | −0.0010 −0.0045 −0.0195 | 1.57 | 4.047 | 16 |
| 226 | Sn 32 | −0.0200 −0.0000 0.0000 | 1.73 | 8.695 | 18 |
| 227 | Sn 32 | −0.0003 −0.0200 −0.0000 | 1.67 | 8.659 | 18 |
| 228 | Sn 32 | −0.0010 −0.0045 −0.0195 | 1.09 | 4.759 | 18 |
| 229 | Sn 33 | −0.0200 −0.0000 0.0000 | 2.15 | 9.996 | 17 |
| 230 | Sn 33 | −0.0003 −0.0200 −0.0000 | 1.73 | 8.842 | 14 |
| 231 | Sn 33 | −0.0010 −0.0045 −0.0195 | 1.02 | 3.475 | 16 |
| 232 | Sn 34 | −0.0200 −0.0000 0.0000 | 1.82 | 9.225 | 16 |
| 233 | Sn 34 | −0.0003 −0.0200 −0.0000 | 2.05 | 10.183 | 14 |
| 234 | Sn 34 | −0.0010 −0.0045 −0.0195 | 2.43 | 11.845 | 14 |
| 235 | Sn 35 | −0.0200 −0.0000 0.0000 | 2.26 | 9.908 | 17 |
| 236 | Sn 35 | −0.0003 −0.0200 −0.0000 | 1.50 | 7.281 | 20 |
| 237 | Sn 35 | −0.0010 −0.0045 −0.0195 | 2.49 | 13.618 | 18 |
| 238 | Sn 36 | −0.0200 −0.0000 0.0000 | 2.05 | 2.671 | 17 |
| 239 | Sn 36 | −0.0003 −0.0200 −0.0000 | 2.03 | 3.315 | 16 |
| 240 | Sn 36 | −0.0010 −0.0045 −0.0195 | 0.44 | 4.396 | 16 |
| 241 | Sn 37 | −0.0200 −0.0000 0.0000 | −1.47 | 2.944 | 20 |
| 242 | Sn 37 | −0.0003 −0.0200 −0.0000 | 0.30 | 3.528 | 16 |
| 243 | Sn 37 | −0.0010 −0.0045 −0.0195 | 2.07 | 3.581 | 14 |
| 244 | Sn 38 | −0.0200 −0.0000 0.0000 | 0.04 | 3.807 | 15 |
| 245 | Sn 38 | −0.0003 −0.0200 −0.0000 | 0.93 | 4.069 | 18 |
| 246 | Sn 38 | −0.0010 −0.0045 −0.0195 | −0.22 | 3.824 | 18 |
| 247 | Sn 39 | −0.0200 −0.0000 0.0000 | 0.71 | 3.475 | 18 |
| 248 | Sn 39 | −0.0003 −0.0200 −0.0000 | 2.67 | 3.363 | 14 |
| 249 | Sn 39 | −0.0010 −0.0045 −0.0195 | 0.88 | 3.676 | 18 |
| 250 | Sn 40 | −0.0200 −0.0000 0.0000 | 1.98 | 3.122 | 18 |
| 251 | Sn 40 | −0.0003 −0.0200 −0.0000 | 0.42 | 3.031 | 17 |
| 252 | Sn 40 | −0.0010 −0.0045 −0.0195 | 1.95 | 4.457 | 16 |
| 253 | Pb 41 | −0.0200 −0.0000 0.0000 | 0.41 | 1.939 | 20 |
| 254 | Pb 41 | −0.0003 −0.0200 −0.0000 | 0.02 | 2.299 | 17 |
| 255 | Pb 41 | −0.0010 −0.0045 −0.0195 | 0.48 | 3.567 | 18 |
| 256 | Pb 42 | −0.0200 −0.0000 0.0000 | 1.41 | 2.449 | 14 |
| 257 | Pb 42 | −0.0003 −0.0200 −0.0000 | 0.60 | 2.468 | 18 |
| 258 | Pb 42 | −0.0010 −0.0045 −0.0195 | 0.54 | 3.394 | 18 |
| 259 | Pb 43 | −0.0200 −0.0000 0.0000 | −0.78 | 2.024 | 16 |
| 260 | Pb 43 | −0.0003 −0.0200 −0.0000 | −0.38 | 2.447 | 15 |
| 261 | Pb 43 | −0.0010 −0.0045 −0.0195 | 0.09 | 3.438 | 18 |
| 262 | Pb 44 | −0.0200 −0.0000 0.0000 | 0.54 | 2.315 | 18 |
| 263 | Pb 44 | −0.0003 −0.0200 −0.0000 | 0.78 | 2.760 | 16 |
| 264 | Pb 44 | −0.0010 −0.0045 −0.0195 | 1.99 | 3.252 | 18 |

## The run that the report quotes

```
DAV:  12    -0.875878914194E+03    0.28589E-04   -0.80371E-05 14160   0.151E-01    0.178E-02
DAV:  13    -0.875878871227E+03    0.42967E-04   -0.86388E-05 13048   0.103E-01    0.726E-03
DAV:  14    -0.875878861235E+03    0.99927E-05   -0.14108E-05 11128   0.501E-02    0.537E-03
DAV:  15    -0.875878853485E+03    0.77499E-05   -0.15405E-06  5800   0.447E-02    0.156E-03
DAV:  16    -0.875878846884E+03    0.66003E-05   -0.18556E-06  5696   0.185E-02    0.190E-03
DAV:  17    -0.875878849932E+03   -0.30471E-05   -0.79799E-07  5528   0.168E-02    0.168E-03
DAV:  18    -0.875878849013E+03    0.91842E-06   -0.50978E-07  5408   0.104E-02
   1 F= -.87587885E+03 E0= -.87586652E+03  d E =-.246632E-01
```

```
  FREE ENERGIE OF THE ION-ELECTRON SYSTEM (eV)
  ---------------------------------------------------
  free  energy   TOTEN  =      -875.87884901 eV

  energy  without entropy=     -875.85418579  energy(sigma->0) =     -875.86651740
 POSITION                                       TOTAL-FORCE (eV/Angst)
 -----------------------------------------------------------------------------------
      5.55175      6.16536      0.93726        -0.007980     -0.000771     -0.001936
      5.71937      5.01826     12.84019        -0.005169     -0.003862      0.000598
      0.60526      1.45509      0.62743        -0.012900      0.010407     -0.002771
      1.33521      5.93155      0.03914         0.025619     -0.263222     -1.402692
      5.90187      3.73312     12.87274         0.004102     -0.000826      0.003052
      5.31676      5.00760      0.43910        -0.006778      0.003888      0.001550
      5.03659      5.56662     13.78490         0.001874     -0.003729     -0.004234
      1.59483      1.88034      1.34323         0.011061      0.003831      0.012297
      6.15398      5.70323     11.85046         0.004635      0.003982     -0.005561
      6.05741      7.10450      0.15506         0.005431     -0.000075      0.001200
      3.07447      4.24730      2.26066        -0.017163     -0.003049     -0.003346
      5.04903     10.12883     11.76050         0.001254     -0.011676     -0.010249
      1.80456      7.83611     13.73099         0.049105      0.155763      0.198696
      0.44833      0.17007      0.52539         0.007049     -0.019594     -0.005630
      1.29870      6.41982      1.20461        -0.026043      0.254394      0.651627
      5.31479      6.47684      2.13386         0.011616     -0.002531     -0.011350
      2.28446      9.77619     12.75906        -0.046946     -0.136844      0.472780
      7.26259      2.26520      0.09350        -0.005770     -0.004782      0.005427
      3.42052      8.27789      0.58178        -0.012131     -0.009508      0.020093
      7.01260      8.28826     11.68896        -0.011571     -0.010514     -0.007216
      7.13487     10.39271     11.67789         0.030874      0.004226      0.011346
      3.64971     11.54400     12.31997        -0.043848     -0.047688     -0.004168
      1.08553      3.91160      2.08442        -0.009800     -0.059734     -0.015737
      4.87733      3.38844      1.87541         0.009077     -0.009087      0.005065
      5.15563      7.93105      8.73220         0.055400     -0.021482     -0.058538
      1.35934      3.55699      5.97596         0.032108     -0.050588      0.039750
      7.18202     10.37332      7.73602        -0.003100      0.042257     -0.026351
      5.40392      4.03135      5.88998        -0.029946     -0.070561      0.010365
      7.37169      1.15854      4.72115         0.030921      0.034404      0.016929
      1.80639      8.63649      9.06294        -0.052670     -0.031334     -0.050305
      3.64141      1.85018      4.73501        -0.035866      0.024864      0.027557
      0.82285      6.67554     11.86201         0.009660      0.020452      0.015751
      4.89128      7.96927     11.81585        -0.006361      0.006178      0.021224
      5.33163      8.91396      1.21487         0.000640      0.009637      0.002940
      1.95368      8.34450      2.02743         0.045142      0.099356      0.029010
      3.65859     10.61195      7.75705         0.072215      0.064652     -0.040293
      5.22440      8.43748      5.75479        -0.095016     -0.023856      0.078353
      3.47112      5.79594      7.58605        -0.041660      0.008112     -0.046811
      7.51459      6.32583      7.78442         0.003582      0.092462     -0.018622
      1.90096      8.18817      6.06162         0.061653     -0.012379      0.051201
      5.46099      3.76067      9.02747        -0.005692     -0.016663     -0.008431
      7.21659      6.17540      4.61434         0.044503      0.006561     -0.006303
      1.52692      3.90823      9.10796        -0.048872     -0.041278     -0.016618
      3.34217      5.78921      4.22194         0.007760      0.010206      0.070351
 -----------------------------------------------------------------------------------
    total drift:                               -0.009691      0.000198      0.009071
```

## Frequencies at the wave vectors that the supercell holds, in THz
